# Thermoelectric transport: RbMgAuBr4, polymorph S2

The nominal charges in RbMgAuBr4 are Rb +1, Mg +2, Au +1 and Br -1.

Seebeck coefficient from the bands alone at 300 K, by net doping, for S2 with a gap of 2.97 eV, in μV/K (VASP, r²SCAN without spin–orbit coupling; BoltzTraP2; ± is the largest change with a tenth of the k-points left out)
| State | Carriers | 10¹⁸ per cm³ | 10¹⁹ | 10²⁰ | 10¹⁹, with the rate following the density of states |
| --- | --- | --- | --- | --- | --- |
| S2 | holes (too heavy for band transport) | +620 | +421 ± 1 | +220 | +421 |
| S2 | electrons | −425 | −232 ± 3 | −71 | −175 |

No power factor or zT
Neither is given for holes and electrons, since their scattering wasn't calculated.
